# Phonons of CaH2 in DFT: Ca5Mg4H14S2

Calculated with VASP (r²SCAN+rVV10) and phonopy.

## The displacements

| Run | Atom | Displacement (Å) | Energy above the undisplaced cell (meV) | Restoring force over displacement (eV/Å²) | Electronic steps |
| --- | --- | --- | --- | --- | --- |
| 1 | H 1 | 0.0103 0.0124 0.0118 | 0.50 | 2.427 | 9 |
| 2 | H 1 | 0.0103 −0.0124 −0.0118 | 0.42 | 2.052 | 9 |
| 3 | H 33 | 0.0103 0.0124 0.0118 | 0.98 | 3.997 | 9 |
| 4 | H 33 | 0.0103 −0.0124 −0.0118 | 0.88 | 3.818 | 9 |
| 5 | Ca 65 | 0.0103 0.0124 0.0118 | 1.53 | 7.403 | 9 |
| 6 | Ca 65 | 0.0103 −0.0124 −0.0118 | 1.20 | 6.479 | 9 |
| 7 | H 1 | −0.0103 −0.0124 −0.0118 | 0.59 | 2.440 | 9 |
| 8 | H 1 | −0.0103 0.0124 0.0118 | 0.52 | 2.049 | 9 |
| 9 | H 33 | −0.0103 −0.0124 −0.0118 | 0.70 | 3.873 | 9 |
| 10 | H 33 | −0.0103 0.0124 0.0118 | 0.76 | 3.822 | 9 |
| 11 | Ca 65 | −0.0103 −0.0124 −0.0118 | 1.57 | 7.468 | 9 |
| 12 | Ca 65 | −0.0103 0.0124 0.0118 | 1.49 | 6.394 | 9 |

## The run that the report quotes

```
DAV:   3    -0.659289342581E+03    0.20700E-01   -0.42682E-02   928   0.674E-01    0.289E+00
DAV:   4    -0.659270255067E+03    0.19088E-01   -0.46985E-02   904   0.433E-01    0.475E-01
DAV:   5    -0.659268460756E+03    0.17943E-02   -0.14800E-02   944   0.252E-01    0.319E-01
DAV:   6    -0.659268483038E+03   -0.22282E-04   -0.69565E-04   952   0.927E-02    0.117E-01
DAV:   7    -0.659268476597E+03    0.64405E-05   -0.49159E-05   648   0.225E-02    0.426E-02
DAV:   8    -0.659268482464E+03   -0.58668E-05   -0.51083E-06   504   0.104E-02    0.195E-02
DAV:   9    -0.659268483982E+03   -0.15182E-05   -0.18679E-06   448   0.864E-03
   1 F= -.65926848E+03 E0= -.65926848E+03  d E =-.247641E-30
```

```
  FREE ENERGIE OF THE ION-ELECTRON SYSTEM (eV)
  ---------------------------------------------------
  free  energy   TOTEN  =      -659.26848398 eV

  energy  without entropy=     -659.26848398  energy(sigma->0) =     -659.26848398
 POSITION                                       TOTAL-FORCE (eV/Angst)
 -----------------------------------------------------------------------------------
      8.63725     -0.88544     -2.17541         0.006213      0.001020     -0.001351
      2.77572      2.65633     -8.91347         0.004356     -0.000205      0.000782
      2.77572     -0.88544     -8.91347         0.004480     -0.000001      0.000119
      8.63725      2.65633     -2.17541         0.005256     -0.000988     -0.001326
      2.77572     -0.88544     -2.17541         0.003475     -0.000237     -0.001166
      2.77572      9.73987     -2.17541         0.004540      0.000580      0.000163
      2.77572      6.19810     -2.17541         0.000916      0.002550     -0.007696
      2.77572      2.65633     -2.17541         0.003216     -0.002401     -0.002293
      3.08582      4.42722      2.17541        -0.002073      0.002682      0.007176
     -2.77572      7.96899     -4.56265        -0.004536     -0.000706      0.000614
     -2.77572      4.42721     -4.56265        -0.004038     -0.000923     -0.000013
      3.08582      7.96899      2.17541         0.003822     -0.000137      0.001346
      3.08582     -2.65633     -4.56265        -0.005143      0.000903      0.000410
      3.08582      7.96899     -4.56265        -0.004238      0.000686     -0.000567
      3.08582      4.42722     -4.56265        -0.004876     -0.000886     -0.001107
      3.08582      0.88544     -4.56265        -0.006090     -0.000537     -0.000009
      5.70649      6.19810      5.54444         0.004007      0.000242     -0.001524
     -0.15505      9.73987     -1.19362         0.004125      0.000760      0.000396
     -0.15505      6.19810     -1.19362         0.002696      0.000376     -0.000221
     -0.15505      2.65633     -1.19362         0.003196     -0.001379     -0.000865
      5.70649     -0.88544     -1.19362         0.004491     -0.000241      0.000334
     -0.15505      2.65633     -7.93168         0.004760     -0.000625      0.001978
      5.70649      6.19810     -1.19362         0.009454      0.006970      0.006161
      5.70649      2.65633     -1.19362         0.006459     -0.001955     -0.000034
      6.01658     -2.65633     -5.54444        -0.005986     -0.000524      0.000339
      0.15505      0.88544    -12.28250        -0.004740     -0.000415     -0.000746
      6.01658      4.42722     -5.54444        -0.004170     -0.000178     -0.000895
      6.01658      0.88544     -5.54444        -0.005085      0.001401      0.000322
      6.01658      4.42722      1.19362         0.000039      0.006019      0.005855
      0.15505      7.96899     -5.54444        -0.003981     -0.000457     -0.000446
      0.15505      4.42722     -5.54444        -0.004794     -0.001318     -0.000581
      0.15505      0.88544     -5.54444        -0.002426      0.002417      0.003194
      3.77921      4.42721     -7.22310        -0.009332      0.000013     -0.003516
      3.77921      0.88544     -7.22310        -0.010179      0.000102     -0.002616
      3.77921     -2.65633     -7.22310        -0.009765      0.000020     -0.003068
      9.64074      0.88544     -0.48505        -0.009042     -0.000222     -0.004328
     -2.08233      4.42721     -7.22310        -0.009173     -0.000692     -0.002532
      3.77921      7.96899     -0.48505        -0.005092      0.005277      0.001428
      3.77921      4.42721     -0.48505         0.000978      0.023707      0.013057
      3.77921      0.88544     -0.48505        -0.009649     -0.001177     -0.003560
      2.08233      6.19810      0.48505         0.022871      0.006101      0.009415
      2.08233      2.65633      0.48505         0.008121     -0.001790      0.003615
     -3.77921      6.19810     -6.25301         0.009143     -0.000384      0.002581
      2.08233      9.73987      0.48505         0.010373      0.000008      0.004213
      2.08233     -0.88544     -6.25301         0.006220      0.001711      0.004871
      7.94386      2.65633      0.48505         0.009494      0.000010      0.003073
      2.08233      6.19810     -6.25301         0.009327     -0.000211      0.002311
      2.08233      2.65633     -6.25301         0.007422     -0.001307      0.003645
      6.70997     -2.65633     -2.88398        -0.009777      0.000042      0.004046
      0.84844      0.88544     -9.62204        -0.008758      0.000510      0.003410
      6.70997      4.42721     -2.88398        -0.008156     -0.000462      0.002464
      6.70997      0.88544     -2.88398        -0.008032     -0.000044      0.002445
      6.70997      4.42721      3.85407        -0.009783      0.001479      0.002791
      0.84844      7.96899     -2.88398        -0.010119      0.000781      0.002645
      0.84844      4.42721     -2.88398        -0.010543     -0.001323      0.001389
      0.84844      0.88544     -2.88398        -0.010771     -0.001043      0.001007
      5.01310      6.19810      2.88398         0.019796      0.005543      0.018030
     -0.84844      9.73987     -3.85407         0.009930      0.000519     -0.002090
     -0.84844      6.19810     -3.85407         0.008882     -0.000335     -0.003291
     -0.84844      2.65633     -3.85407         0.009289     -0.002444     -0.004579
      5.01310     -0.88544     -3.85407         0.008750      0.000158     -0.002888
     -0.84844      2.65633    -10.59213         0.008967      0.000290     -0.002802
      5.01310      6.19810     -3.85407         0.010156      0.000418     -0.004056
      5.01310      2.65633     -3.85407         0.009713     -0.000702     -0.003890
      4.34348      6.21053      0.76254        -0.070780     -0.086703     -0.096410
      4.33319      2.65633      0.75071         0.005583      0.014309     -0.008090
     -1.52834      6.19810     -5.98734         0.008381      0.002070     -0.004807
     -1.52834      2.65633     -5.98734         0.004739      0.016689     -0.009771
      4.33319     -0.88544     -5.98734         0.011081     -0.000356     -0.006283
      4.33319     -4.42721     -5.98734         0.008809     -0.000153     -0.004596
      4.33319      6.19810     -5.98734         0.007197      0.000261     -0.002897
      4.33319      2.65633     -5.98734         0.008514      0.000436     -0.005052
      1.52834      4.42721     -7.48877        -0.007518      0.000580      0.005161
      1.52834      0.88544     -7.48877        -0.003195      0.000943     -0.002733
      7.38988      4.42721     -0.75071        -0.012027      0.000232      0.004219
      7.38988      0.88544     -0.75071        -0.009428      0.000806      0.006848
      1.52834     11.51076     -0.75071        -0.007826     -0.000220      0.006140
      1.52834      7.96899     -0.75071        -0.004335     -0.008214      0.005558
      1.52834      4.42721     -0.75071         0.009174      0.009638      0.012490
      1.52834      0.88544     -0.75071        -0.006266      0.001527      0.007234
      7.26396     -0.88544     -4.11974         0.006995     -0.004776     -0.000547
      1.40243      2.65633    -10.85780         0.008833      0.000815      0.003821
      1.40243     -0.88544    -10.85780         0.007077      0.000432      0.006388
      7.26396      2.65633     -4.11974         0.004602      0.002191      0.006886
      1.40243     -0.88544     -4.11974         0.025811     -0.004526      0.016180
      1.40243      9.73987     -4.11974         0.007275     -0.001696      0.005623
      1.40243      6.19810     -4.11974         0.009610      0.000745      0.008057
      1.40243      2.65633     -4.11974         0.011229      0.004582      0.009832
      4.45911      4.42722      4.11974        -0.010051     -0.005022     -0.004070
     -1.40243      7.96899     -2.61832        -0.006702     -0.000413     -0.005954
     -1.40243      4.42721     -2.61832        -0.007595      0.001482     -0.004067
      4.45911      7.96899      4.11974        -0.008802      0.005485      0.009002
      4.45911     -2.65633     -2.61832        -0.007237      0.000252     -0.006924
      4.45911      7.96899     -2.61832        -0.009437     -0.005526     -0.003924
      4.45911      4.42721     -2.61832        -0.010796      0.005387      0.005837
      4.45911      0.88544     -2.61832        -0.007501      0.001698     -0.004722
 -----------------------------------------------------------------------------------
    total drift:                                0.000667     -0.000125      0.000548
```

## Frequencies at the wave vectors that the supercell holds, in THz

(0.250, 0.500, 0.000): 3.47 3.47 4.68 4.68 4.75 4.75 6.14 6.14 6.27 6.27 7.52 7.52 18.75 18.75 20.06 20.06 20.97 20.97 22.22 22.22 24.07 24.07 24.85 24.85 29.16 29.16 29.35 29.35 31.44 31.44 32.37 32.37 33.85 33.85 34.25 34.25

(−0.250, 0.000, 0.500): 3.61 3.61 4.19 4.19 5.37 5.37 5.82 5.82 6.87 6.87 7.30 7.30 18.59 18.59 19.87 19.87 20.65 20.65 23.53 23.53 23.87 23.87 25.34 25.34 28.60 28.60 29.31 29.31 31.18 31.18 32.44 32.44 33.50 33.50 34.79 34.79

(0.000, 0.500, 0.500): 3.75 3.75 3.93 3.93 4.24 4.24 4.77 4.77 6.79 6.79 6.83 6.83 19.50 19.50 19.82 19.82 21.44 21.44 21.76 21.76 23.58 23.58 27.22 27.22 29.77 29.77 29.85 29.85 30.38 30.38 31.91 31.91 33.61 33.61 35.20 35.20

(0.500, 0.500, 0.500): 4.50 4.50 4.50 4.50 5.39 5.39 5.39 5.39 7.79 7.79 7.79 7.79 19.23 19.23 19.23 19.23 21.22 21.22 21.22 21.22 23.98 23.98 23.98 23.98 28.95 28.95 28.95 28.95 31.82 31.82 31.82 31.82 34.11 34.11 34.11 34.11

(0.500, 0.000, 0.000): 4.64 4.64 4.75 4.75 5.39 5.39 6.01 6.01 7.18 7.18 7.71 7.71 19.43 19.43 19.58 19.58 21.23 21.23 22.81 22.81 23.58 23.58 24.73 24.73 28.21 28.21 28.76 28.76 31.66 31.66 32.67 32.67 33.61 33.61 34.00 34.00

Further known sources of error: the phonons' missing dipole–dipole term.
